# A search for the first reaction for S1: Cs2SrRhCl7

Its self-consistent runs, the preliminary ones and those for corrections included. Energies and band edges depend on the cutoff and k-points, and different programs and functionals share no zero
| Program | Functional | Cutoff (eV) | Cell | Å³/atom | k-points | Energy (eV) | Pressure (GPa) | Largest force (eV/Å) |
| --- | --- | --- | --- | --- | --- | --- | --- | --- |
| VASP | r2scan+rvv10 (spin) | 500 | Cs6Rh4Cl18 | 29.242 | 3 | −397.19080 |  | 0.3957 |
| VASP | r2scan+rvv10 | 600 | Cs6Rh4Cl18 | 27.914 | 3 | −397.41655 | 0.009 | 0.0107 |
| VASP | r2scan+rvv10 | 600 | Cs6Rh4Cl18 | 27.914 | 10 | −397.41711 | 0.053 | 0.0110 |
| VASP | r2scan+rvv10 (spin) | 500 | Sr8Cs4Cl20 | 29.747 | 5 | −465.35392 |  | 0.0414 |
| VASP | r2scan+rvv10 | 600 | Sr8Cs4Cl20 | 28.901 | 3 | −465.44732 | 0.005 | 0.0069 |
| VASP | r2scan+rvv10 | 600 | Sr8Cs4Cl20 | 28.901 | 11 | −465.45145 | 0.061 | 0.0065 |
| VASP | r2scan+rvv10 (spin) | 500 | Sr1Cl2 | 28.430 | 8 | −39.74294 |  | 0.0000 |
| VASP | r2scan+rvv10 | 600 | Sr1Cl2 | 27.998 | 8 | −39.74831 | −0.010 | 0.0000 |
| VASP | r2scan+rvv10 | 600 | Sr1Cl2 | 27.998 | 16 | −39.74834 | 0.054 | 0.0000 |
| VASP | r2scan+rvv10 (spin) | 500 | Rh2O4 | 10.369 | 15 | −74.99795 |  | 0.0677 |
| VASP | r2scan+rvv10 (spin) | 600 | Rh2O4 | 10.332 | 24 | −75.02771 | 0.046 | 0.0022 |
| VASP | r2scan+rvv10 | 500 | Rh2O4 | 10.332 | 33 | −74.98319 |  | 0.0982 |
| VASP | r2scan+rvv10 (spin) | 500 | Rh2O4 | 10.332 | 33 | −75.01080 |  | 0.0350 |
| VASP | r2scan+rvv10 (spin) | 500 | Rh2O4 | 10.332 | 33 | −74.98320 |  | 0.0982 |
| VASP | r2scan+rvv10 (spin) | 500 | Rh4O8 | 10.332 | 18 | −149.98119 |  | 0.1575 |
| VASP | r2scan+rvv10 (spin) | 500 | Rh4O8 | 10.332 | 32 | −149.96831 |  | 0.0904 |
| VASP | r2scan+rvv10 (spin) | 500 | Rh4O8 | 10.332 | 17 | −149.98141 |  | 0.0630 |
| VASP | r2scan+rvv10 (spin) | 600 | Rh4O8 | 10.301 | 15 | −150.03608 | 0.134 | 0.0100 |
| VASP | r2scan+rvv10 (spin) | 600 | Rh2O4 | 10.332 | 90 | −75.02672 | 0.023 | 0.0095 |
| VASP | r2scan+rvv10 (spin) | 600 | Rh4O8 | 10.301 | 50 | −150.02726 | −0.294 | 0.1137 |
| VASP | r2scan+rvv10 (spin) | 500 | Cs4Cl4O16 | 19.407 | 6 | −238.79827 |  | 0.0616 |
| VASP | r2scan+rvv10 | 600 | Cs4Cl4O16 | 18.415 | 5 | −239.05447 | 0.032 | 0.0199 |
| VASP | r2scan+rvv10 | 600 | Cs4Cl4O16 | 18.415 | 16 | −239.05425 | −0.026 | 0.0203 |
| VASP | r2scan+rvv10 (spin) | 500 | Cs2Rh1Cl6 | 29.344 | 3 | −123.79664 |  | 0.0180 |
| VASP | r2scan+rvv10 (spin) | 600 | Cs2Rh1Cl6 | 28.295 | 4 | −123.84180 | 0.025 | 0.0000 |
| VASP | r2scan+rvv10 | 500 | Cs2Rh1Cl6 | 28.295 | 8 | −123.72705 |  | 0.0063 |
| VASP | r2scan+rvv10 (spin) | 500 | Cs2Rh1Cl6 | 28.295 | 8 | −123.82085 |  | 0.0084 |
| VASP | r2scan+rvv10 (spin) | 500 | Cs4Rh2Cl12 | 28.295 | 10 | −247.63567 |  | 0.2618 |
| VASP | r2scan+rvv10 (spin) | 500 | Cs2Rh1Cl6 | 28.290 | 13 | −123.83998 |  | 0.0978 |
| VASP | r2scan+rvv10 (spin) | 500 | Cs2Rh1Cl6 | 28.290 | 13 | −123.81845 |  | 0.2219 |
| VASP | r2scan+rvv10 (spin) | 500 | Cs2Rh1Cl6 | 28.290 | 13 | −123.81220 |  | 0.0736 |
| VASP | r2scan+rvv10 (spin) | 500 | Cs2Rh1Cl6 | 28.290 | 13 | −123.81025 |  | 0.0698 |
| VASP | r2scan+rvv10 (spin) | 600 | Cs4Rh2Cl12 | 28.673 | 6 | −247.72291 | 0.025 | 0.0054 |
| VASP | r2scan+rvv10 (spin) | 600 | Cs4Rh2Cl12 | 28.673 | 18 | −247.72723 | 0.079 | 0.0063 |
| VASP | r2scan+rvv10 (spin) | 500 | Cs4Rh2Cl12 | 28.668 | 12 | −247.66008 |  | 0.1734 |
| VASP | r2scan+rvv10 (spin) | 500 | Cs4Rh2Cl12 | 28.673 | 9 | −247.69099 |  | 0.0045 |
| VASP | r2scan+rvv10 (spin) | 500 | Cs4Rh2Cl12 | 28.668 | 12 | −247.65595 |  | 0.2624 |
| VASP | r2scan+rvv10 (spin) | 500 | Sr10Cl20 | 27.607 | 5 | −397.52460 |  | 0.0449 |
| VASP | r2scan+rvv10 | 600 | Sr10Cl20 | 26.909 | 3 | −397.60434 | 0.050 | 0.0081 |
| VASP | r2scan+rvv10 | 600 | Sr10Cl20 | 26.909 | 8 | −397.60820 | 0.094 | 0.0077 |
| VASP | r2scan+rvv10 (spin) | 500 | Cs2Cl2O8 | 19.782 | 9 | −119.37015 |  | 0.0613 |
| VASP | r2scan+rvv10 | 600 | Cs2Cl2O8 | 19.090 | 6 | −119.44752 | 0.029 | 0.0017 |
| VASP | r2scan+rvv10 | 600 | Cs2Cl2O8 | 19.090 | 18 | −119.44784 | −0.052 | 0.0018 |
